# A search for the first reaction for S3: TlPd2Cl5

Its self-consistent runs, the preliminary ones and those for corrections included. Energies and band edges depend on the cutoff and k-points, and different programs and functionals share no zero
| Program | Functional | Cutoff (eV) | Cell | Å³/atom | k-points | Energy (eV) | Pressure (GPa) | Largest force (eV/Å) |
| --- | --- | --- | --- | --- | --- | --- | --- | --- |
| VASP | r2scan+rvv10 (spin) | 500 | Pd2Cl4 | 23.257 | 14 | −69.23004 |  | 0.0046 |
| VASP | r2scan+rvv10 | 600 | Pd2Cl4 | 21.706 | 14 | −69.29580 | −0.017 | 0.0032 |
| VASP | r2scan+rvv10 | 600 | Pd2Cl4 | 21.706 | 64 | −69.29589 | 0.092 | 0.0048 |
| VASP | r2scan+rvv10 | 600 | Pd2Cl4 | 21.706 | 52 | −69.29586 | 0.091 | 0.0048 |
| VASP | r2scan+rvv10 (spin) | 500 | Tl1Pd1Cl3 | 23.754 | 8 | −95.52814 |  | 0.0000 |
| VASP | r2scan+rvv10 | 600 | Tl1Pd1Cl3 | 23.282 | 8 | −95.55498 | 0.111 | 0.0000 |
| VASP | r2scan+rvv10 (spin) | 500 | Tl1Pd1Cl3 | 23.282 | 10 | −95.50391 |  | 0.0000 |
| VASP | r2scan+rvv10 | 500 | Tl1Pd1Cl3 | 23.282 | 10 | −95.50262 |  | 0.0000 |
| VASP | r2scan+rvv10 | 600 | Tl1Pd1Cl3 | 23.282 | 28 | −95.51882 | 0.284 | 0.0000 |
| VASP | r2scan+rvv10 (spin) | 500 | Tl2Pd1Cl6 | 26.001 | 4 | −169.42609 |  | 0.0372 |
| VASP | r2scan+rvv10 | 600 | Tl2Pd1Cl6 | 25.123 | 3 | −169.46107 | 0.028 | 0.0011 |
| VASP | r2scan+rvv10 | 600 | Tl2Pd1Cl6 | 25.123 | 10 | −169.46581 | 0.102 | 0.0083 |
| VASP | r2scan+rvv10 (spin) | 500 | Tl16Pd12Cl40 | 27.310 | 3 | −1389.15850 |  | 0.1793 |
| VASP | r2scan+rvv10 | 600 | Tl16Pd12Cl40 | 25.512 | 2 | −1390.01121 | 0.010 | 0.0052 |
| VASP | r2scan+rvv10 | 600 | Tl16Pd12Cl40 | 25.512 | 6 | −1390.00378 | 0.063 | 0.0075 |
